# Inelastic neutron scattering: CaAlSClO, polymorph S1

The nominal charges in CaAlSClO are Ca +2, Al +3, S -2, Cl -1 and O -2.

Inelastic neutron scattering of polymorph S1: peaks of a powder's coherent one-phonon spectrum at 20 K, from the learned potential's phonons, averaged over Q from 2 to 10 1/Å
A peak is a bin, 1.31 meV wide, that stands over three combined standard errors above the dip between it and any higher one. The search starts after the first bin that lies wholly above 0.1 THz, and at most the ten highest are listed.
| Energy (meV) | THz | S (fm² per meV and atom) | Standard error of S over ten batches of directions |
| --- | --- | --- | --- |
| 5.9 | 1.42 | 0.5345 | ±0.0117 |
| 8.5 | 2.05 | 0.3186 | ±0.0032 |
| 15.0 | 3.63 | 0.1025 | ±0.0025 |
| 18.9 | 4.58 | 0.1084 | ±0.0023 |
| 26.8 | 6.48 | 0.0718 | ±0.0017 |
| 29.4 | 7.11 | 0.0782 | ±0.0014 |
| 32.0 | 7.74 | 0.0781 | ±0.0015 |
| 38.5 | 9.32 | 0.0269 | ±0.0004 |
| 41.2 | 9.95 | 0.0162 | ±0.0006 |
| 43.8 | 10.58 | 0.0217 | ±0.0006 |

Limits and warnings
The bars cover the sampling alone. Incoherent scattering, absorption, scattering by several phonons and the modes' widths are left out, as is which Q and E an instrument can reach.
For Cl in S1 40% of the rms force isn't harmonic at 600 K, so that element's motion is rough from there.
No separate long-range electric term is added to the phonons, so the splitting of longitudinal from transverse optical modes is missing at Γ and rough near it.

Wall time and hardware
The phonons, the pair distributions and the neutron spectra together, in the learned potential, for S1 (20 atoms in the cell): 18 s on one H100 and 20 CPU cores, both shared with up to five other calculations.
